# Self-consistent phonons for F3-1: Lu6GeAu

Its self-consistent runs, the preliminary ones and those for corrections included. Energies and band edges depend on the cutoff and k-points, and different programs and functionals share no zero
| Program | Functional | Cutoff (eV) | Cell | Å³/atom | k-points | Energy (eV) | Pressure (GPa) | Largest force (eV/Å) |
| --- | --- | --- | --- | --- | --- | --- | --- | --- |
| Our DFT code | r2scan+rvv10 | 500 | Lu12Au2Ge2 | 25.253 | 12 | −211822.79610 | −0.570 | 0.0593 |
| Our DFT code | r2scan+rvv10 | 500 | Lu12Au2Ge2 | 25.044 | 35 | −211822.80423 | −0.005 | 0.0049 |
| Our DFT code | r2scan+rvv10 | 500 | Lu12Au2Ge2 | 25.044 | 69 | −211822.80527 | −0.004 | 0.0094 |
| Our DFT code | r2scan+rvv10 | 500 | Lu12Au2Ge2 | 25.044 | 48 | −211822.80039 | 0.030 | 0.0202 |
| Our DFT code | r2scan+rvv10 | 500 | Lu36Au6Ge6 | 25.827 | 16 | −635461.10168 | −0.334 | 3.1429 |
| Our DFT code | r2scan+rvv10 | 500 | Lu36Au6Ge6 | 25.827 | 16 | −635463.25027 | −0.844 | 1.9541 |
| Our DFT code | r2scan+rvv10 | 500 | Lu36Au6Ge6 | 25.827 | 16 | −635461.96814 | −0.655 | 3.1534 |
| Our DFT code | r2scan+rvv10 | 500 | Lu36Au6Ge6 | 25.827 | 16 | −635462.88736 | −0.905 | 2.6486 |
| Our DFT code | r2scan+rvv10 | 500 | Lu36Au6Ge6 | 25.827 | 16 | −635461.90699 | −0.378 | 3.4778 |
| Our DFT code | r2scan+rvv10 | 500 | Lu36Au6Ge6 | 25.827 | 16 | −635462.56251 | −0.574 | 2.0665 |
| Our DFT code | r2scan+rvv10 | 500 | Lu36Au6Ge6 | 25.827 | 16 | −635460.98783 | −0.177 | 5.1610 |
| Our DFT code | r2scan+rvv10 | 500 | Lu36Au6Ge6 | 25.827 | 16 | −635462.91229 | −0.677 | 2.4606 |
| Our DFT code | r2scan+rvv10 | 500 | Lu36Au6Ge6 | 25.827 | 16 | −635463.09874 | −0.718 | 2.0031 |
| Our DFT code | r2scan+rvv10 | 500 | Lu36Au6Ge6 | 25.827 | 16 | −635464.01612 | −0.844 | 1.8235 |
| Our DFT code | r2scan+rvv10 | 500 | Lu36Au6Ge6 | 25.827 | 16 | −635463.02868 | −0.645 | 1.8735 |
| Our DFT code | r2scan+rvv10 | 500 | Lu36Au6Ge6 | 25.827 | 16 | −635461.35698 | −0.077 | 3.5139 |
| Our DFT code | r2scan+rvv10 | 500 | Lu36Au6Ge6 | 25.827 | 16 | −635462.74985 | −0.319 | 2.3382 |
| Our DFT code | r2scan+rvv10 | 500 | Lu36Au6Ge6 | 25.827 | 16 | −635462.02194 | −0.047 | 3.5261 |
